# Carrier masses: CaTi2V4O15, polymorph F1

The nominal charges in CaTi2V4O15 are Ca +2, Ti +4, V +5 and O -2.

Band edges (VASP, r²SCAN without spin–orbit coupling; interpolated by BoltzTraP2)
| State | Share that it stands for at 300 K | k-points | Valence top (eV) | Conduction bottom (eV) | Gap (eV) | Fit's miss at held-out points (meV) |
| --- | --- | --- | --- | --- | --- | --- |
| F1-1 | 0.98 | 86 | 2.162 | 4.405 | 2.243 | 1.3 |

Effective masses at 300 K and a net doping of 10¹⁷ per cm³, in mₑ (BoltzTraP2; the conductivity mass is the harmonic mean of three perpendicular axes; k and [u v w], a lattice direction within 8°, refer to the cell that was run, which may be oblique and unlike the conventional one, and directions in round brackets are Cartesian in its frame; ± is the largest change with a tenth of the k-points left out)
| State | Carriers | Edge's character in the run that relaxed the cell | Edge at k | Valleys there, with spin | Band's width (eV) | Conductivity mass | Lightest | Heaviest | Density-of-states mass |
| --- | --- | --- | --- | --- | --- | --- | --- | --- | --- |
| F1-1 | holes | O p 95% | (0.5, 0, 0) | 2 (this point's 2 copies count as 1, since barriers of under 15 meV part them) | 0.25 | 11.8 ± 0.1 | 4.3 along [−1 0 0] | over 30 along [0 0 −1] | 10 |
| F1-1 | electrons | V d 69%, Ti d 20% | (0, 0.5, 0) | 2 | 0.42 | 3.77 ± 0.02 | 1.3 along [−1 0 0] | over 30 along [0 −1 −2] | 4.6 |

The undoped crystal, with the gap for atoms at rest widened by 1.92 eV, as the dielectric-dependent hybrid of r²SCAN widens it
| State | T (K) | Gap (eV) | N_c (per cm³) | N_v (per cm³) | Carriers of each kind (per cm³) |
| --- | --- | --- | --- | --- | --- |
| F1-1 | 300 | 4.17 | 2.5×10²⁰ | 8.5×10²⁰ | 4.7×10⁻¹⁵ |
| F1-1 | 600 | 4.17 | 4.9×10²⁰ | 1.5×10²¹ | 2800 |
| F1-1 | 900 | 4.17 | 7.8×10²⁰ | 2.3×10²¹ | 2.9×10⁹ |

No mobility from the Boltzmann equation
For holes: The holes' conductivity mass is over 3 electron masses, so they would go only about an atomic spacing between collisions, and band transport doesn't describe them.
For electrons: The electrons' conductivity mass is over 3 electron masses, so they would go only about an atomic spacing between collisions, and band transport doesn't describe them.

Wall time and hardware
VASP, r²SCAN, the density and the bands at 86 k-points, with their fit; 44 atoms; 7548 s on 16 CPUs (AMD EPYC)
BoltzTraP2, four fits of the bands with their transport sums; 44 atoms; 40 s on 4 CPUs (Intel Xeon @ 2.80GHz)
BoltzTraP2, one fit with the sums for the Hall factor; 44 atoms; 20 s on 16 CPUs (AMD EPYC)
